# Optical properties: Lu2Cr3I12F3, polymorph S8

The nominal charges in Lu2Cr3I12F3 are Lu +3, Cr +3, I -1 and F -1.

Optical properties of Lu2Cr3I12F3 in polymorph S8
Structure: S8 (Cm), 40 atoms
Spins: parallel, the lowest order found in this cell; U − J: Cr 2 eV, as calculated in VASP for this composition, chosen within the range tried to match HSE06's moment
Method: independent electrons in r²SCAN+rVV10+U, shifted by 0.48 eV to HSE06's gap
Left out: excitons, local fields (not in the ±; a field response has them), transitions that need a phonon, spin–orbit coupling in the spectrum, bands over 23 eV up, transitions within an open shell
Not converged: absorption just above the edge, and so its onset and a film's efficiency
Not in the ±: the coarser mesh has a lower conduction bottom, narrowing r²SCAN+rVV10+U's gap from 1.40 to 1.34 eV, so HSE06's gap or the shift may be off by about as much (S8 (Cm))


VASP, diagonal of the static dielectric tensor before the shift (principal values and birefringence use the whole tensor)
     E(ev)        X           Y           Z
    0.000000    5.151341    5.408969    4.940536

VASP, HSE06's levels at the band edges (eV)
 spin component 1
 k-point     1 :       0.0000    0.0000    0.0000
  band No.  band energies     occupation
    205       1.4651      1.00000
    206       1.4878      1.00000
    207       3.5314      0.00000
    208       3.5335      0.00000
 spin component 1
 k-point     2 :       0.5000    0.0000    0.0000
  band No.  band energies     occupation
    205       1.2252      1.00000
    206       1.4460      1.00000
    207       3.3712      0.00000
    208       3.4278      0.00000

Direct transitions in r²SCAN+rVV10+U, with oscillator strengths f along x, y, z
lowest: 1.414 eV at (0, 0, 0.5) in spin 1, (I p 94%) → (Cr d 72% and I p 25%), f = 0.0015, 0.0000, 0.0007
lowest with f ≥ 0.05: 1.626 eV at Γ in spin 1, (I p 94%) → (Cr d 68% and I p 29%), f = 0.0187, 0.0000, 0.0720

First and highest prominent peaks of the mean ε₂ below 12 eV
2.54 eV: 3.22, I p → Cr d 59% and I p → I p 28%
5.38 eV: 3.43, I p → Cr d 43% and I p → Lu d 20%
9.18 eV: 4.92, I p → I d 23% and I p → Lu d 19%

Gap within each spin, in r²SCAN+U and in HSE06, both at 500 eV on a 2×2×1 mesh plus the band edges' points, with no rVV10 (eV)
spin 1: 1.35, 1.88
spin 2: 3.12, 3.57

Highest prominent peak of the loss function below 24 eV
18.6 eV: 2.73

Colour of daylight after 10 µm (CIELAB)
after the shift: L* 24, a* 65, b* 41
with no shift: L* 0, a* 0, b* 0

Values (± is the change between k-meshes, and at least the last digit)
Gap in r²SCAN+rVV10+U (eV): 1.40
Gap in HSE06 (eV): 1.88 ± 0.05
Least direct gap after the shift (eV): 1.89 ± 0.05
Gap in HSE06 with r²SCAN+U's spin–orbit change (eV): 1.69 ± 0.05
Mean electronic permittivity after the shift: 4.78 ± 0.08
Most that the missing bands could add to it, by the sum rule: 0.22
Mean permittivity with no shift: 5.17
Mean index at 1064 nm: 2.249 ± 0.020
Birefringence at 1064 nm without local fields: 0.129 ± 0.003
Energy at which absorption first reaches 1 per µm (eV): 2.10 ± 0.06
Absorption 0.5 eV above the least direct gap (1/µm): 12.8 ± 3.9
Ideal solar efficiency of a 500 nm film (%): 19.0 ± 1.4
Solar limit of a perfect absorber with the same gap (%): 25.3 ± 1.0

Wall time and hardware
r²SCAN+rVV10+U, self-consistent (for the spectrum), in VASP at 600 eV, 40 atoms of S8 (Cm), 6 k-points, 255 bands: 2110 s on 60 CPU cores (AMD EPYC)
r²SCAN+rVV10+U, dielectric function at the held density (for the spectrum), in VASP at 600 eV, 40 atoms of S8 (Cm), 2 k-points, 600 bands: 340 s on 60 CPU cores (AMD EPYC)
r²SCAN+rVV10+U, dielectric function at the held density (for the spectrum), in VASP at 600 eV, 40 atoms of S8 (Cm), 6 k-points, 600 bands: 1021 s on 60 CPU cores (AMD EPYC)
r²SCAN+rVV10+U, dipoles at single k-points at the held density (for the spectrum), in VASP at 600 eV, 40 atoms of S8 (Cm), 3 k-points, 300 bands: 868 s on 60 CPU cores (AMD EPYC)
r²SCAN+U, self-consistent (for HSE06's gap), in VASP at 500 eV, 40 atoms of S8 (Cm), 4 k-points, 255 bands: 1003 s on 30 CPU cores (AMD EPYC)
r²SCAN+U, continued with the band edges' points (for HSE06's gap), in VASP at 500 eV, 40 atoms of S8 (Cm), 6 k-points, 245 bands: 500 s on 30 CPU cores (AMD EPYC)
HSE06, self-consistent from converged r²SCAN+U orbitals (for HSE06's gap), in VASP at 500 eV, 40 atoms of S8 (Cm), 6 k-points, 225 bands: 7978 s on 30 CPU cores (AMD EPYC)
r²SCAN+U, self-consistent (for the error bar of HSE06's gap), in VASP at 500 eV, 40 atoms of S8 (Cm), 1 k-point, 244 bands: 415 s on 16 CPU cores (AMD EPYC)
r²SCAN+U, continued with the band edges' points (for the error bar of HSE06's gap), in VASP at 500 eV, 40 atoms of S8 (Cm), 3 k-points, 244 bands: 593 s on 16 CPU cores (AMD EPYC)
HSE06, self-consistent from converged r²SCAN+U orbitals (for the error bar of HSE06's gap), in VASP at 500 eV, 40 atoms of S8 (Cm), 3 k-points, 224 bands: 1636 s on 16 CPU cores (AMD EPYC)
r²SCAN+U, self-consistent (for the spin–orbit change), in VASP at 500 eV, 40 atoms of S8 (Cm), 2 k-points, 255 bands: 379 s on 60 CPU cores (AMD EPYC)
r²SCAN+U, continued with the band edges' points (for the spin–orbit change), in VASP at 500 eV, 40 atoms of S8 (Cm), 4 k-points, 255 bands: 314 s on 60 CPU cores (AMD EPYC)
Rough PBE+U steps, only to start the orbitals of spinors (for the spin–orbit change), in VASP at 500 eV, 40 atoms of S8 (Cm), 2 k-points, 495 bands: 263 s on 60 CPU cores (AMD EPYC)
r²SCAN+U with spin–orbit coupling, self-consistent (for the spin–orbit change), in VASP at 500 eV, 40 atoms of S8 (Cm), 2 k-points, 495 bands: 1039 s on 60 CPU cores (AMD EPYC)
r²SCAN+U with spin–orbit coupling, continued with the band edges' points (for the spin–orbit change), in VASP at 500 eV, 40 atoms of S8 (Cm), 4 k-points, 495 bands: 553 s on 60 CPU cores (AMD EPYC)

Further known sources of error: the limited number of empty bands; a numerical error that none of the above covers.
